# The removal of one atom for S721: Mg5V4SeS12

Its self-consistent runs, the preliminary ones and those for corrections included. Energies and band edges depend on the cutoff and k-points, and different programs and functionals share no zero
| Program | Functional | Cutoff (eV) | Cell | Å³/atom | k-points | Energy (eV) | Pressure (GPa) | Largest force (eV/Å) |
| --- | --- | --- | --- | --- | --- | --- | --- | --- |
| VASP | r2scan+rvv10 (spin) | 600 | Mg5V4S12 | 19.056 | 14 | −204.60653 | −1.689 | 2.1713 |
| VASP | r2scan+rvv10 (spin) | 600 | Mg5V4S12 | 19.056 | 14 | −204.60653 | −1.691 | 2.1715 |
| VASP | r2scan+rvv10 (spin) | 600 | Mg5V4S12 | 18.466 | 14 | −205.03429 | 0.003 | 0.0127 |
| VASP | r2scan+rvv10 (spin) | 600 | Mg5V4S12 | 18.466 | 38 | −205.03630 | 0.101 | 0.0189 |
| VASP | r2scan+rvv10 (spin) | 600 | Mg5V4Se1S12 | 18.735 | 14 | −218.77094 | 0.001 | 0.0056 |
| VASP | r2scan+rvv10 (spin) | 600 | Mg5V4Se1S12 | 18.735 | 38 | −218.77063 | 0.102 | 0.0505 |
| VASP | r2scan+rvv10 (spin) | 600 | Mg5V4Se1S12 | 18.736 | 14 | −218.77055 | −0.024 | 0.0366 |
| VASP | r2scan+rvv10 (spin) | 600 | Mg5V4Se1S12 | 18.736 | 38 | −218.77062 | 0.091 | 0.0526 |
| VASP | r2scan+rvv10 (spin) | 600 | Mg5V4S12 | 18.466 | 38 | −205.03629 | 0.109 | 0.0200 |
| VASP | r2scan+rvv10 (spin) | 500 | Mg1S1 | 17.665 | 10 | −15.25140 |  | 0.0000 |
| VASP | r2scan+rvv10 | 600 | Mg1S1 | 17.398 | 10 | −15.25398 | −0.009 | 0.0000 |
| VASP | r2scan+rvv10 | 600 | Mg1S1 | 17.398 | 29 | −15.26303 | −0.018 | 0.0000 |
| VASP | r2scan+rvv10 (spin) | 500 | V2S4 | 19.661 | 14 | −69.10432 |  | 0.0063 |
| VASP | r2scan+rvv10 (spin) | 600 | V2S4 | 17.655 | 14 | −69.24110 | 0.012 | 0.0009 |
| VASP | r2scan+rvv10 (spin) | 600 | V2S4 | 17.678 | 16 | −69.24514 | −0.003 | 0.0011 |
| VASP | r2scan+rvv10 | 500 | V2S4 | 17.678 | 28 | −68.90871 |  | 0.2030 |
| VASP | r2scan+rvv10 (spin) | 500 | V2S4 | 17.678 | 28 | −69.20582 |  | 0.0103 |
| VASP | r2scan+rvv10 (spin) | 500 | V2S4 | 17.678 | 28 | −69.20843 |  | 0.0130 |
| VASP | r2scan+rvv10 (spin) | 500 | V4S8 | 17.678 | 36 | −138.02289 |  | 0.1055 |
| VASP | r2scan+rvv10 (spin) | 500 | V4S8 | 17.678 | 36 | −138.02284 |  | 0.1070 |
| VASP | r2scan+rvv10 (spin) | 600 | V2S4 | 17.678 | 28 | −69.24786 | 0.198 | 0.0195 |
| VASP | r2scan+rvv10 (spin) | 500 | V2S4 | 19.661 | 28 | −69.11017 |  | 0.0024 |
| VASP | r2scan+rvv10 (spin) | 500 | V2S4 | 19.661 | 28 | −69.11165 |  | 0.0033 |
| VASP | r2scan+rvv10 (spin) | 500 | V4S8 | 19.661 | 36 | −137.79562 |  | 0.1190 |
| VASP | r2scan+rvv10 (spin) | 500 | V3S4 | 15.619 | 18 | −87.43169 |  | 0.1229 |
| VASP | r2scan+rvv10 (spin) | 600 | V3S4 | 15.398 | 28 | −87.49429 | 0.214 | 0.0212 |
| VASP | r2scan+rvv10 | 500 | V3S4 | 15.398 | 72 | −86.66699 |  | 0.4261 |
| VASP | r2scan+rvv10 (spin) | 500 | V3S4 | 15.398 | 72 | −87.43701 |  | 0.0322 |
| VASP | r2scan+rvv10 (spin) | 500 | V3S4 | 15.398 | 72 | −87.43701 |  | 0.0338 |
| VASP | r2scan+rvv10 (spin) | 500 | V3S4 | 15.398 | 72 | −87.57552 |  | 1.1070 |
| VASP | r2scan+rvv10 (spin) | 500 | V6S8 | 15.398 | 76 | −174.94962 |  | 1.0559 |
| VASP | r2scan+rvv10 (spin) | 500 | V3S4 | 15.398 | 86 | −87.43517 |  | 0.0458 |
| VASP | r2scan+rvv10 (spin) | 500 | V6S8 | 15.398 | 39 | −175.02249 |  | 0.9467 |
| VASP | r2scan+rvv10 (spin) | 500 | V3S4 | 15.398 | 69 | −87.43664 |  | 0.0250 |
| VASP | r2scan+rvv10 (spin) | 500 | V6S8 | 15.398 | 39 | −175.12802 |  | 0.9930 |
| VASP | r2scan+rvv10 (spin) | 500 | V6S8 | 15.398 | 39 | −175.00931 |  | 0.9324 |
| VASP | r2scan+rvv10 (spin) | 500 | V3S4 | 15.398 | 72 | −87.43658 |  | 0.0267 |
| VASP | r2scan+rvv10 (spin) | 500 | V6S8 | 15.398 | 39 | −175.19978 |  | 1.0973 |
| VASP | r2scan+rvv10 (spin) | 600 | V6S8 | 16.237 | 17 | −175.80261 | −0.072 | 0.0395 |
| VASP | r2scan+rvv10 (spin) | 600 | V3S4 | 16.234 | 28 | −87.86030 | −0.009 | 0.0063 |
| VASP | r2scan+rvv10 (spin) | 600 | V6S8 | 16.237 | 64 | −175.79961 | 0.058 | 0.0530 |
| VASP | r2scan+rvv10 (spin) | 600 | V3S4 | 16.234 | 128 | −87.85829 | −0.006 | 0.0134 |
| VASP | r2scan+rvv10 (spin) | 500 | V3S4 | 16.237 | 72 | −87.49622 |  | 0.4004 |
| VASP | r2scan+rvv10 (spin) | 500 | V3S4 | 16.237 | 72 | −87.65027 |  | 0.2655 |
| VASP | r2scan+rvv10 (spin) | 500 | V6S8 | 16.237 | 61 | −175.90094 |  | 0.1601 |
| VASP | r2scan+rvv10 (spin) | 500 | V3S4 | 16.237 | 72 | −87.49634 |  | 0.4186 |
| VASP | r2scan+rvv10 (spin) | 500 | V6S8 | 16.237 | 39 | −175.70209 |  | 0.0534 |
| VASP | r2scan+rvv10 (spin) | 500 | V3S4 | 16.237 | 72 | −87.49721 |  | 0.4105 |
| VASP | r2scan+rvv10 (spin) | 500 | V6S8 | 16.237 | 61 | −175.67519 |  | 0.2670 |
| VASP | r2scan+rvv10 (spin) | 500 | V6S8 | 16.237 | 39 | −175.46252 |  | 0.2275 |
| VASP | r2scan+rvv10 (spin) | 500 | V3S4 | 16.237 | 69 | −87.49509 |  | 0.4041 |
| VASP | r2scan+rvv10 (spin) | 600 | V6S8 | 16.409 | 26 | −176.06629 | −0.015 | 0.0161 |
| VASP | r2scan+rvv10 (spin) | 600 | V6S8 | 16.409 | 61 | −176.06334 | 0.088 | 0.0103 |
| VASP | r2scan+rvv10 (spin) | 600 | V6S8 | 16.409 | 112 | −176.06371 | 0.086 | 0.0110 |
| VASP | r2scan+rvv10 (spin) | 500 | V8S12 | 16.235 | 8 | −244.95594 |  | 0.0484 |
| VASP | r2scan+rvv10 (spin) | 600 | V8S12 | 15.953 | 8 | −245.26231 | 0.018 | 0.0029 |
| VASP | r2scan+rvv10 (spin) | 600 | V8S12 | 15.953 | 21 | −245.27300 | 0.029 | 0.0083 |
| VASP | r2scan+rvv10 | 500 | V8S12 | 15.953 | 8 | −242.87875 |  | 0.4115 |
| VASP | r2scan+rvv10 (spin) | 500 | V8S12 | 15.953 | 8 | −245.10503 |  | 0.0026 |
| VASP | r2scan+rvv10 (spin) | 500 | V8S12 | 15.953 | 8 | −245.10504 |  | 0.0032 |
| VASP | r2scan+rvv10 (spin) | 500 | V8S12 | 15.953 | 8 | −245.01791 |  | 0.0921 |
| VASP | r2scan+rvv10 (spin) | 500 | V16S24 | 15.953 | 10 | −490.12786 |  | 0.1273 |
| VASP | r2scan+rvv10 (spin) | 500 | V8S12 | 15.953 | 8 | −245.09357 |  | 0.1016 |
| VASP | r2scan+rvv10 (spin) | 600 | V8S12 | 15.953 | 12 | −245.27118 | 0.024 | 0.0083 |
| VASP | r2scan+rvv10 (spin) | 500 | V4S16 | 23.352 | 6 | −200.86281 |  | 0.2053 |
| VASP | r2scan+rvv10 | 600 | V4S16 | 20.803 | 6 | −201.21303 | −0.026 | 0.0227 |
| VASP | r2scan+rvv10 | 600 | V4S16 | 20.775 | 6 | −201.21364 | 0.012 | 0.0090 |
| VASP | r2scan+rvv10 (spin) | 500 | V4S16 | 20.775 | 6 | −201.35312 |  | 0.9599 |
| VASP | r2scan+rvv10 | 500 | V4S16 | 20.775 | 6 | −201.11686 |  | 0.0263 |
| VASP | r2scan+rvv10 (spin) | 500 | V8S32 | 20.775 | 4 | −402.71038 |  | 0.9724 |
| VASP | r2scan+rvv10 (spin) | 600 | V4S16 | 21.011 | 6 | −201.71594 | −0.011 | 0.0120 |
| VASP | r2scan+rvv10 (spin) | 600 | V4S16 | 21.011 | 18 | −201.71818 | 0.079 | 0.0106 |
| VASP | r2scan+rvv10 (spin) | 500 | V4S16 | 21.011 | 22 | −200.87293 |  | 0.2021 |
| VASP | r2scan+rvv10 (spin) | 500 | V4S16 | 21.011 | 22 | −201.36380 |  | 0.8052 |
| VASP | r2scan+rvv10 (spin) | 500 | V4S16 | 21.011 | 22 | −201.62460 |  | 0.0141 |
| VASP | r2scan+rvv10 (spin) | 500 | V4S16 | 21.011 | 22 | −201.24564 |  | 1.0403 |
| VASP | r2scan+rvv10 (spin) | 500 | V8S32 | 21.011 | 17 | −403.25395 |  | 0.0168 |
| VASP | r2scan+rvv10 (spin) | 500 | V4S16 | 21.011 | 27 | −200.67336 |  | 0.1289 |
| VASP | r2scan+rvv10 (spin) | 600 | V4S16 | 21.014 | 6 | −201.50412 | −0.007 | 0.0091 |
| VASP | r2scan+rvv10 (spin) | 600 | V4S16 | 21.014 | 18 | −201.50610 | 0.070 | 0.0080 |
